# A shear to the peak of the stress for F1-1: Si4SnPbO12

Its self-consistent runs, the preliminary ones and those for corrections included. Energies and band edges depend on the cutoff and k-points, and different programs and functionals share no zero. A gap that is reported also takes in k-points off these meshes
| Program | Functional | Cutoff (eV) | Cell | Å³/atom | k-points | Energy (eV) | Band edges on its mesh (eV) | Pressure (GPa) | Largest force (eV/Å) |
| --- | --- | --- | --- | --- | --- | --- | --- | --- | --- |
| Our DFT code | r2scan+rvv10 | 500 | Pb1Sn1Si4O12 | 9.333 | 12 | −27341.16291 | 9.0797 11.3997 | 0.007 | 0.0021 |
| Our DFT code | r2scan+rvv10 | 500 | Pb1Sn1Si4O12 | 9.333 | 40 | −27341.16310 | 9.0902 11.3999 | 0.009 | 0.0018 |
| Our DFT code | r2scan+rvv10 | 500 | Pb1Sn1Si4O12 | 9.333 | 56 | −27341.15197 | 9.1036 11.4001 | 0.033 | 0.0009 |
| Our DFT code | r2scan+rvv10 | 500 | Pb1Sn1Si4O12 | 9.426 | 56 | −27341.12705 | 8.9549 11.1285 | −2.518 | 0.0010 |
| Our DFT code | r2scan+rvv10 | 500 | Pb1Sn1Si4O12 | 9.426 | 56 | −27341.12683 | 8.9603 11.1285 | −2.518 | 0.0011 |
| Our DFT code | r2scan+rvv10 | 500 | Pb1Sn1Si4O12 | 9.426 | 56 | −27341.13333 | 8.9417 11.0818 | −2.059 | 0.0014 |
| Our DFT code | r2scan+rvv10 | 500 | Pb1Sn1Si4O12 | 9.333 | 56 | −27341.14708 | 9.0909 11.3974 | 0.021 | 0.0011 |
| Our DFT code | r2scan+rvv10 | 500 | Pb1Sn1Si4O12 | 9.333 | 56 | −27341.14477 | 9.1110 11.4000 | 0.052 | 0.0012 |
| Our DFT code | r2scan+rvv10 | 500 | Pb1Sn1Si4O12 | 9.334 | 56 | −27341.15238 | 9.0983 11.3947 | 0.001 | 0.0016 |
| Our DFT code | r2scan+rvv10 | 500 | Pb1Sn1Si4O12 | 9.338 | 56 | −27340.99422 | 9.1308 11.3702 | 0.289 | 0.0008 |
| Our DFT code | r2scan+rvv10 | 500 | Pb1Sn1Si4O12 | 9.351 | 56 | −27340.99463 | 9.1076 11.3259 | −0.006 | 0.0007 |
| Our DFT code | r2scan+rvv10 | 500 | Pb1Sn1Si4O12 | 9.374 | 56 | −27340.51187 | 9.1133 11.2172 | 0.720 | 0.0035 |
| Our DFT code | r2scan+rvv10 | 500 | Pb1Sn1Si4O12 | 9.406 | 56 | −27340.51486 | 9.0560 11.1070 | 0.036 | 0.0027 |
| Our DFT code | r2scan+rvv10 | 500 | Pb1Sn1Si4O12 | 9.461 | 56 | −27339.82001 | 8.9669 10.8679 | 1.214 | 0.0013 |
| Our DFT code | r2scan+rvv10 | 500 | Pb1Sn1Si4O12 | 9.518 | 56 | −27339.84338 | 8.8459 10.6708 | 0.332 | 0.0020 |
| Our DFT code | r2scan+rvv10 | 500 | Pb1Sn1Si4O12 | 9.550 | 56 | −27339.85336 | 8.7623 10.5678 | 0.108 | 0.0029 |
| Our DFT code | r2scan+rvv10 | 500 | Pb1Sn1Si4O12 | 9.570 | 56 | −27339.85738 | 8.7003 10.5101 | 0.058 | 0.0056 |
| Our DFT code | r2scan+rvv10 | 500 | Pb1Sn1Si4O12 | 9.591 | 56 | −27339.86037 | 8.6299 10.4573 | 0.045 | 0.0041 |
| Our DFT code | r2scan+rvv10 | 500 | Pb1Sn1Si4O12 | 9.659 | 56 | −27339.86118 | 8.4628 10.3551 | −0.185 | 0.0033 |
| Our DFT code | r2scan+rvv10 | 500 | Pb1Sn1Si4O12 | 9.608 | 56 | −27339.86238 | 8.5890 10.4268 | 0.033 | 0.0052 |
| Our DFT code | r2scan+rvv10 | 500 | Pb1Sn1Si4O12 | 9.615 | 56 | −27339.86296 | 8.5703 10.4161 | 0.008 | 0.0046 |
| Our DFT code | r2scan+rvv10 | 500 | Pb1Sn1Si4O12 | 9.627 | 56 | −27339.86360 | 8.5376 10.3997 | −0.003 | 0.0043 |
| Our DFT code | r2scan+rvv10 | 500 | Pb1Sn1Si4O12 | 9.622 | 56 | −27339.86338 | 8.5497 10.4087 | 0.029 | 0.0075 |
| Our DFT code | r2scan+rvv10 | 500 | Pb1Sn1Si4O12 | 9.626 | 56 | −27339.86358 | 8.5416 10.4010 | 0.002 | 0.0085 |
| Our DFT code | r2scan+rvv10 | 500 | Pb1Sn1Si4O12 | 9.378 | 56 | −27340.78969 | 9.0848 11.2195 | −0.091 | 0.0103 |
| Our DFT code | r2scan+rvv10 | 500 | Pb1Sn1Si4O12 | 9.375 | 56 | −27340.78985 | 9.0912 11.2329 | −0.008 | 0.0063 |
| Our DFT code | r2scan+rvv10 | 500 | Pb1Sn1Si4O12 | 9.433 | 56 | −27340.18346 | 9.0225 10.9906 | 0.431 | 0.0117 |
| Our DFT code | r2scan+rvv10 | 500 | Pb1Sn1Si4O12 | 9.454 | 56 | −27340.18529 | 8.9842 10.9212 | 0.033 | 0.0033 |
| Our DFT code | r2scan+rvv10 | 500 | Pb1Sn1Si4O12 | 9.430 | 56 | −27340.35541 | 9.0216 11.0153 | −0.010 | 0.0037 |
| Our DFT code | r2scan+rvv10 | 500 | Pb1Sn1Si4O12 | 9.478 | 56 | −27340.00955 | 8.9410 10.8254 | 0.196 | 0.0041 |
| Our DFT code | r2scan+rvv10 | 500 | Pb1Sn1Si4O12 | 9.488 | 56 | −27340.01081 | 8.9192 10.7886 | 0.017 | 0.0022 |
